# A shear to the peak of the stress for S1: Se4Si3Cl4

Its self-consistent runs, the preliminary ones and those for corrections included. Energies and band edges depend on the cutoff and k-points, and different programs and functionals share no zero. A gap that is reported also takes in k-points off these meshes
| Program | Functional | Cutoff (eV) | Cell | Å³/atom | k-points | Energy (eV) | Band edges on its mesh (eV) | Pressure (GPa) | Largest force (eV/Å) |
| --- | --- | --- | --- | --- | --- | --- | --- | --- | --- |
| Our DFT code | r2scan+rvv10 | 500 | Si6Se8Cl8 | 27.531 | 10 | −56329.36023 | 3.1891 6.1422 | 0.000 | 0.0002 |
| Our DFT code | r2scan+rvv10 | 500 | Si6Se8Cl8 | 27.531 | 31 | −56329.36104 | 3.2138 6.1412 | −0.000 | 0.0010 |
| Our DFT code | r2scan+rvv10 | 500 | Si6Se8Cl8 | 27.531 | 16 | −56329.36008 | 3.1866 6.1557 | 0.004 | 0.0006 |
| Our DFT code | r2scan+rvv10 | 500 | Si6Se8Cl8 | 27.807 | 16 | −56329.35337 | 3.0626 6.0238 | −0.175 | 0.0004 |
| Our DFT code | r2scan+rvv10 | 500 | Si6Se8Cl8 | 27.807 | 16 | −56329.35619 | 3.0827 6.0648 | −0.102 | 0.0007 |
| Our DFT code | r2scan+rvv10 | 500 | Si6Se8Cl8 | 27.807 | 16 | −56329.35697 | 3.0874 6.0628 | −0.077 | 0.0009 |
| Our DFT code | r2scan+rvv10 | 500 | Si6Se8Cl8 | 27.531 | 16 | −56329.35711 | 3.1934 6.1560 | 0.007 | 0.0009 |
| Our DFT code | r2scan+rvv10 | 500 | Si6Se8Cl8 | 27.531 | 16 | −56329.35872 | 3.1873 6.1560 | 0.003 | 0.0024 |
| Our DFT code | r2scan+rvv10 | 500 | Si6Se8Cl8 | 27.524 | 16 | −56329.36030 | 3.1869 6.1521 | 0.001 | 0.0012 |
| Our DFT code | r2scan+rvv10 | 500 | Si6Se8Cl8 | 27.498 | 16 | −56329.34862 | 3.1870 6.1466 | 0.018 | 0.0008 |
| Our DFT code | r2scan+rvv10 | 500 | Si6Se8Cl8 | 27.568 | 16 | −56329.34881 | 3.1633 6.1257 | −0.003 | 0.0010 |
| Our DFT code | r2scan+rvv10 | 500 | Si6Se8Cl8 | 27.623 | 16 | −56329.31045 | 3.1547 6.0934 | 0.028 | 0.0015 |
| Our DFT code | r2scan+rvv10 | 500 | Si6Se8Cl8 | 27.730 | 16 | −56329.31190 | 3.1246 6.0579 | −0.005 | 0.0022 |
| Our DFT code | r2scan+rvv10 | 500 | Si6Se8Cl8 | 27.737 | 16 | −56329.31204 | 3.1221 6.0577 | −0.003 | 0.0008 |
| Our DFT code | r2scan+rvv10 | 500 | Si6Se8Cl8 | 27.727 | 16 | −56329.31207 | 3.1258 6.0602 | −0.001 | 0.0016 |
| Our DFT code | r2scan+rvv10 | 500 | Si6Se8Cl8 | 27.881 | 16 | −56329.26790 | 3.0755 5.9857 | −0.009 | 0.0005 |
| Our DFT code | r2scan+rvv10 | 500 | Si6Se8Cl8 | 27.913 | 16 | −56329.29730 | 3.0563 5.9772 | −0.061 | 0.0005 |
| Our DFT code | r2scan+rvv10 | 500 | Si6Se8Cl8 | 27.908 | 16 | −56329.32145 | 3.0533 5.9869 | −0.086 | 0.0006 |
| Our DFT code | r2scan+rvv10 | 500 | Si6Se8Cl8 | 27.893 | 16 | −56329.33579 | 3.0455 6.0072 | −0.087 | 0.0006 |
| Our DFT code | r2scan+rvv10 | 500 | Si6Se8Cl8 | 27.863 | 16 | −56329.33966 | 3.0589 6.0257 | −0.077 | 0.0007 |
| Our DFT code | r2scan+rvv10 | 500 | Si6Se8Cl8 | 27.704 | 16 | −56329.34365 | 3.1202 6.0900 | −0.024 | 0.0005 |
| Our DFT code | r2scan+rvv10 | 500 | Si6Se8Cl8 | 27.643 | 16 | −56329.34390 | 3.1423 6.1106 | −0.004 | 0.0005 |
| Our DFT code | r2scan+rvv10 | 500 | Si6Se8Cl8 | 27.630 | 16 | −56329.34391 | 3.1468 6.1140 | 0.000 | 0.0006 |
| Our DFT code | r2scan+rvv10 | 500 | Si6Se8Cl8 | 27.648 | 16 | −56329.33307 | 3.1418 6.0925 | −0.004 | 0.0009 |
| Our DFT code | r2scan+rvv10 | 500 | Si6Se8Cl8 | 27.630 | 16 | −56329.33313 | 3.1476 6.0978 | −0.000 | 0.0004 |
| Our DFT code | r2scan+rvv10 | 500 | Si6Se8Cl8 | 27.805 | 16 | −56329.28763 | 3.1101 6.0287 | 0.007 | 0.0011 |
| Our DFT code | r2scan+rvv10 | 500 | Si6Se8Cl8 | 27.835 | 16 | −56329.28812 | 3.1001 6.0192 | −0.000 | 0.0005 |
| Our DFT code | r2scan+rvv10 | 500 | Si6Se8Cl8 | 27.841 | 16 | −56329.28815 | 3.0982 6.0181 | −0.001 | 0.0008 |
| Our DFT code | r2scan+rvv10 | 500 | Si6Se8Cl8 | 27.784 | 16 | −56329.30020 | 3.1120 6.0391 | −0.000 | 0.0009 |
| Our DFT code | r2scan+rvv10 | 500 | Si6Se8Cl8 | 27.898 | 16 | −56329.28840 | 3.0648 5.9855 | −0.038 | 0.0017 |
| Our DFT code | r2scan+rvv10 | 500 | Si6Se8Cl8 | 27.889 | 16 | −56329.31282 | 3.0634 5.9914 | −0.068 | 0.0007 |
| Our DFT code | r2scan+rvv10 | 500 | Si6Se8Cl8 | 27.814 | 16 | −56329.33385 | 3.0796 6.0266 | −0.065 | 0.0005 |
| Our DFT code | r2scan+rvv10 | 500 | Si6Se8Cl8 | 27.660 | 16 | −56329.34338 | 3.1343 6.0972 | −0.016 | 0.0007 |
| Our DFT code | r2scan+rvv10 | 500 | Si6Se8Cl8 | 27.662 | 16 | −56329.34485 | 3.1348 6.1003 | −0.016 | 0.0012 |
| Our DFT code | r2scan+rvv10 | 500 | Si6Se8Cl8 | 27.621 | 16 | −56329.34496 | 3.1506 6.1161 | −0.001 | 0.0007 |
